# The search for the structures of USb3Ir2 (part 4 of 5)

USb3Ir2 is treated as an alloy, with no charges. A search relaxed 10207 starts, in cells of up to 60 atoms, and found 723 distinct states, numbered from the lowest. These energies come from the open learned potential PET-OMat (pet-omat-s v1.0.0), an open potential that learned PBE, not from DFT, and are for static structures at zero pressure. They are in meV per atom above the lowest state. A structure is given by its space group, its conventional cell in Å and degrees, and one atom of each site, with its Wyckoff position and fractional coordinates. Wave vectors and meshes refer to the primitive cell that was calculated, which isn't always the one printed. An atom's neighbours are those within 1.2 times the distance of its nearest, with each distance scaled by the two atoms' covalent radii, and any within the sum of those radii.

## The low-lying structures

S108, with 24 atoms in the cell that was calculated:
Pm; a 6.471, b 9.253, c 8.960, α 90.0, β 90.8, γ 90.0
U 1a 0.356 0.000 0.499
U 1a 0.853 0.000 0.267
U 1b 0.387 0.500 0.996
U 1b 0.636 0.500 0.499
Sb 1a 0.625 0.000 0.956
Sb 2c 0.471 0.256 0.744
Sb 1a 0.884 0.000 0.688
Sb 2c 0.093 0.294 0.483
Sb 2c 0.485 0.751 0.246
Sb 1b 0.886 0.500 0.184
Sb 2c 0.110 0.796 0.001
Sb 1b 0.881 0.500 0.817
Ir 2c 0.704 0.188 0.498
Ir 1a 0.262 0.000 0.193
Ir 1a 0.261 0.000 0.807
Ir 2c 0.711 0.710 0.000
Ir 1b 0.266 0.500 0.666
Ir 1b 0.288 0.500 0.317
U has 8 to 12 neighbours at 2.73–3.86 Å (uncounted ones from 3.38); Sb has 5 to 8 neighbours at 2.65–3.79 Å (uncounted ones from 3.19); Ir has 6 or 7 neighbours at 2.65–3.05 Å (uncounted ones from 2.84, among them Ir).
Volume 22.35 Å³/atom. Energy +72.2 meV/atom.

S109, with 24 atoms in the cell that was calculated:
P1; a 6.523, b 9.158, c 9.170, α 89.6, β 89.0, γ 89.2
U 0.931 0.000 0.084
U 0.663 0.006 0.330
U 0.878 0.489 0.605
U 0.881 0.781 0.793
Sb 0.337 0.368 0.566
Sb 0.604 0.505 0.903
Sb 0.072 0.761 0.423
Sb 0.077 0.112 0.569
Sb 0.605 0.091 0.810
Sb 0.341 0.765 0.683
Sb 0.364 0.875 0.066
Sb 0.560 0.609 0.313
Sb 0.078 0.272 0.922
Sb 0.095 0.624 0.073
Sb 0.829 0.356 0.298
Sb 0.324 0.257 0.184
Ir 0.188 0.999 0.830
Ir 0.218 0.005 0.310
Ir 0.702 0.233 0.558
Ir 0.688 0.772 0.537
Ir 0.187 0.495 0.325
Ir 0.193 0.521 0.803
Ir 0.719 0.749 0.071
Ir 0.698 0.243 0.055
U has 5 to 10 neighbours at 2.67–3.37 Å (uncounted ones from 3.37); Sb has 5 to 7 neighbours at 2.57–3.74 Å (uncounted ones from 3.43); Ir has 5 to 7 neighbours at 2.57–3.32 Å (uncounted ones from 2.84).
Volume 22.82 Å³/atom. Energy +72.3 meV/atom.

S110, with 24 atoms in the cell that was calculated:
P1; a 9.150, b 9.151, c 9.208, α 60.3, β 60.7, γ 60.1
U 0.270 0.868 0.735
U 0.980 0.112 0.952
U 0.823 0.494 0.851
U 0.454 0.670 0.429
Sb 0.043 0.887 0.311
Sb 0.893 0.032 0.665
Sb 0.656 0.024 0.422
Sb 0.760 0.892 0.049
Sb 0.400 0.016 0.891
Sb 0.541 0.389 0.797
Sb 0.397 0.526 0.160
Sb 0.789 0.382 0.278
Sb 0.155 0.517 0.930
Sb 0.269 0.397 0.548
Sb 0.905 0.534 0.395
Sb 0.307 0.103 0.308
Ir 0.585 0.226 0.596
Ir 0.612 0.703 0.610
Ir 0.108 0.711 0.613
Ir 0.599 0.702 0.079
Ir 0.087 0.734 0.094
Ir 0.100 0.206 0.098
Ir 0.613 0.212 0.099
Ir 0.081 0.227 0.598
U has 5 to 10 neighbours at 2.63–3.38 Å (uncounted ones from 3.39); Sb has 5 to 7 neighbours at 2.60–3.81 Å (uncounted ones from 3.46); Ir has 5 to 7 neighbours at 2.60–3.33 Å (uncounted ones from 2.82).
Volume 22.89 Å³/atom. Energy +72.4 meV/atom.

S111, with 48 atoms in the cell that was calculated:
P1; a 7.305, b 9.293, c 16.090, α 90.4, β 90.3, γ 90.1
U 0.812 0.501 0.489
U 0.193 0.736 0.350
U 0.456 0.957 0.336
U 0.005 0.496 0.164
U 0.754 0.993 0.008
U 0.251 0.994 0.005
U 0.491 0.491 0.861
U 0.554 0.380 0.554
Sb 0.319 0.364 0.047
Sb 0.680 0.244 0.170
Sb 0.823 0.850 0.457
Sb 0.186 0.113 0.207
Sb 0.282 0.229 0.678
Sb 0.810 0.873 0.214
Sb 0.674 0.612 0.300
Sb 0.322 0.757 0.169
Sb 0.669 0.625 0.049
Sb 0.321 0.361 0.299
Sb 0.172 0.121 0.468
Sb 0.814 0.233 0.340
Sb 0.307 0.863 0.553
Sb 0.687 0.742 0.672
Sb 0.819 0.361 0.967
Sb 0.164 0.622 0.717
Sb 0.170 0.236 0.848
Sb 0.818 0.363 0.720
Sb 0.685 0.106 0.802
Sb 0.218 0.520 0.498
Sb 0.705 0.082 0.553
Sb 0.302 0.876 0.801
Sb 0.168 0.631 0.966
Sb 0.813 0.747 0.844
Ir 0.991 0.761 0.088
Ir 0.003 0.490 0.336
Ir 0.500 0.223 0.421
Ir 0.999 0.226 0.084
Ir 0.501 0.696 0.443
Ir 0.506 0.999 0.139
Ir 0.015 0.986 0.336
Ir 0.490 0.495 0.174
Ir 0.969 0.274 0.577
Ir 0.993 0.991 0.876
Ir 0.490 0.762 0.928
Ir 0.995 0.710 0.579
Ir 0.498 0.221 0.929
Ir 0.488 0.495 0.698
Ir 0.995 0.493 0.843
Ir 0.495 0.990 0.676
U has 6 to 8 neighbours at 2.43–3.67 Å (uncounted ones from 3.35); Sb has 5 to 8 neighbours at 2.62–3.80 Å (uncounted ones from 3.05); Ir has 5 to 8 neighbours at 2.58–3.76 Å (uncounted ones from 2.83).
Volume 22.75 Å³/atom. Energy +73.2 meV/atom.

S112, with 48 atoms in the cell that was calculated:
P1; a 11.107, b 11.132, c 11.174, α 109.5, β 109.7, γ 108.6
U 0.997 0.671 0.673
U 0.985 0.058 0.563
U 0.491 0.173 0.678
U 0.494 0.567 0.581
U 0.490 0.662 0.172
U 0.490 0.060 0.063
U 0.998 0.176 0.180
U 0.994 0.570 0.071
Sb 0.446 0.507 0.832
Sb 0.242 0.240 0.501
Sb 0.740 0.992 0.247
Sb 0.787 0.688 0.191
Sb 0.995 0.044 0.844
Sb 0.994 0.339 0.549
Sb 0.199 0.895 0.403
Sb 0.743 0.740 0.493
Sb 0.244 0.495 0.251
Sb 0.294 0.194 0.200
Sb 0.493 0.838 0.544
Sb 0.696 0.394 0.398
Sb 0.741 0.244 0.998
Sb 0.241 0.001 0.746
Sb 0.295 0.696 0.697
Sb 0.490 0.041 0.341
Sb 0.484 0.339 0.050
Sb 0.708 0.909 0.902
Sb 0.246 0.735 0.991
Sb 0.746 0.484 0.741
Sb 0.789 0.189 0.699
Sb 0.989 0.538 0.340
Sb 0.014 0.854 0.062
Sb 0.189 0.367 0.886
Ir 0.990 0.975 0.307
Ir 0.994 0.797 0.477
Ir 0.667 0.932 0.436
Ir 0.494 0.479 0.315
Ir 0.495 0.303 0.484
Ir 0.167 0.433 0.439
Ir 0.820 0.758 0.752
Ir 0.722 0.684 0.929
Ir 0.493 0.977 0.804
Ir 0.500 0.795 0.980
Ir 0.170 0.929 0.933
Ir 0.816 0.256 0.262
Ir 0.997 0.472 0.813
Ir 0.993 0.306 0.988
Ir 0.652 0.420 0.933
Ir 0.318 0.758 0.260
U has 7 to 9 neighbours at 2.66–3.35 Å (uncounted ones from 3.35); Sb has 4 to 9 neighbours at 2.64–3.55 Å (uncounted ones from 3.15); Ir has 5 to 9 neighbours at 2.64–3.72 Å (uncounted ones from 2.80).
Volume 22.33 Å³/atom. Energy +73.3 meV/atom.

S113, with 48 atoms in the cell that was calculated:
P1; a 9.337, b 11.696, c 11.717, α 76.7, β 67.2, γ 66.9
U 0.960 0.136 0.882
U 0.005 0.371 0.637
U 0.326 0.441 0.904
U 0.634 0.844 0.854
U 0.014 0.847 0.155
U 0.358 0.959 0.363
U 0.666 0.325 0.346
U 0.624 0.051 0.215
Sb 0.285 0.905 0.786
Sb 0.661 0.800 0.133
Sb 0.915 0.499 0.192
Sb 0.560 0.143 0.949
Sb 0.063 0.720 0.902
Sb 0.595 0.581 0.763
Sb 0.334 0.379 0.210
Sb 0.673 0.361 0.060
Sb 0.417 0.673 0.011
Sb 0.410 0.618 0.310
Sb 0.911 0.553 0.879
Sb 0.322 0.450 0.636
Sb 0.079 0.265 0.074
Sb 0.990 0.604 0.416
Sb 0.665 0.308 0.628
Sb 0.908 0.001 0.688
Sb 0.569 0.628 0.472
Sb 0.069 0.213 0.402
Sb 0.699 0.872 0.549
Sb 0.415 0.166 0.485
Sb 0.400 0.122 0.784
Sb 0.921 0.047 0.368
Sb 0.298 0.963 0.106
Sb 0.093 0.763 0.584
Ir 0.845 0.670 0.672
Ir 0.148 0.332 0.830
Ir 0.838 0.431 0.440
Ir 0.684 0.331 0.840
Ir 0.167 0.585 0.092
Ir 0.322 0.655 0.695
Ir 0.668 0.579 0.099
Ir 0.317 0.418 0.425
Ir 0.872 0.134 0.145
Ir 0.183 0.841 0.339
Ir 0.820 0.938 0.941
Ir 0.725 0.823 0.332
Ir 0.141 0.105 0.621
Ir 0.324 0.164 0.179
Ir 0.668 0.096 0.582
Ir 0.431 0.850 0.553
U has 6 to 10 neighbours at 2.50–3.51 Å (uncounted ones from 3.36); Sb has 4 to 8 neighbours at 2.60–3.77 Å (uncounted ones from 3.19); Ir has 5 to 8 neighbours at 2.50–3.71 Å (uncounted ones from 2.80).
Volume 22.50 Å³/atom. Energy +73.5 meV/atom.

S114, with 12 atoms in the cell that was calculated:
P1; a 4.331, b 6.831, c 9.938, α 75.5, β 89.9, γ 89.8
U 0.001 0.968 0.724
U 0.500 0.546 0.947
Sb 0.502 0.068 0.456
Sb 0.000 0.443 0.206
Sb 0.998 0.932 0.209
Sb 0.500 0.546 0.451
Sb 0.500 0.038 0.951
Sb 0.001 0.475 0.715
Ir 0.499 0.702 0.166
Ir 0.999 0.268 0.986
Ir 0.500 0.734 0.666
Ir 0.001 0.295 0.501
U has 7 or 10 neighbours at 2.66–3.84 Å (uncounted ones from 3.37); Sb has 3 to 8 neighbours at 2.67–3.46 Å (uncounted ones from 3.25, among them Sb); Ir has 6 or 7 neighbours at 2.66–2.84 Å (uncounted ones from 2.86).
Volume 23.73 Å³/atom. Energy +73.7 meV/atom.

S115, with 12 atoms in the cell that was calculated:
P21/m; a 6.456, b 4.060, c 9.923, α 90.0, β 90.7, γ 90.0
U 2e 0.851 0.750 0.118
Sb 2e 0.403 0.750 0.681
Sb 2e 0.088 0.750 0.389
Sb 2e 0.359 0.750 0.085
Ir 2e 0.695 0.750 0.495
Ir 2e 0.870 0.750 0.805
U has 12 neighbours at 2.81–3.67 Å; Sb has 5 or 6 neighbours at 2.65–3.30 Å (uncounted ones from 3.22, among them Sb); Ir has 5 or 6 neighbours at 2.65–3.12 Å (uncounted ones from 2.81).
Volume 21.68 Å³/atom. Energy +73.8 meV/atom.

S116, with 48 atoms in the cell that was calculated:
P1; a 7.285, b 9.253, c 15.926, α 89.3, β 88.8, γ 89.9
U 0.752 0.501 0.498
U 0.240 0.020 0.008
U 0.505 0.004 0.335
U 0.985 0.999 0.662
U 0.764 0.018 0.007
U 0.248 0.503 0.501
U 0.478 0.482 0.829
U 0.073 0.483 0.164
Sb 0.294 0.874 0.787
Sb 0.665 0.115 0.798
Sb 0.824 0.259 0.336
Sb 0.185 0.754 0.337
Sb 0.180 0.134 0.458
Sb 0.821 0.871 0.457
Sb 0.680 0.132 0.543
Sb 0.316 0.872 0.542
Sb 0.671 0.744 0.661
Sb 0.314 0.249 0.664
Sb 0.187 0.138 0.205
Sb 0.832 0.889 0.204
Sb 0.504 0.772 0.933
Sb 0.331 0.388 0.303
Sb 0.692 0.631 0.293
Sb 0.831 0.744 0.828
Sb 0.166 0.240 0.840
Sb 0.169 0.588 0.968
Sb 0.792 0.371 0.958
Sb 0.720 0.623 0.059
Sb 0.675 0.262 0.165
Sb 0.330 0.767 0.164
Sb 0.172 0.614 0.703
Sb 0.809 0.373 0.707
Ir 0.996 0.722 0.574
Ir 0.997 0.275 0.577
Ir 0.509 0.012 0.152
Ir 0.984 0.996 0.850
Ir 0.505 0.275 0.427
Ir 0.503 0.730 0.425
Ir 0.004 0.008 0.333
Ir 0.496 0.997 0.667
Ir 0.985 0.229 0.072
Ir 0.024 0.785 0.073
Ir 0.494 0.497 0.648
Ir 0.005 0.506 0.348
Ir 0.477 0.210 0.931
Ir 0.991 0.492 0.834
Ir 0.495 0.512 0.173
Ir 0.314 0.375 0.051
U has 8 to 14 neighbours at 2.69–3.82 Å (uncounted ones from 3.35); Sb has 6 or 7 neighbours at 2.58–3.79 Å (uncounted ones from 3.38); Ir has 5 to 8 neighbours at 2.58–3.74 Å (uncounted ones from 3.38).
Volume 22.36 Å³/atom. Energy +73.9 meV/atom.

S117, with 24 atoms in the cell that was calculated:
P1; a 8.145, b 8.190, c 10.261, α 70.9, β 71.3, γ 63.7
U 0.492 0.884 0.886
U 0.065 0.974 0.587
U 0.988 0.388 0.893
U 0.222 0.609 0.382
Sb 0.743 0.129 0.874
Sb 0.554 0.446 0.621
Sb 0.308 0.203 0.618
Sb 0.972 0.381 0.380
Sb 0.800 0.692 0.109
Sb 0.711 0.106 0.375
Sb 0.555 0.449 0.115
Sb 0.234 0.650 0.868
Sb 0.815 0.711 0.620
Sb 0.472 0.853 0.392
Sb 0.296 0.189 0.113
Sb 0.054 0.950 0.118
Ir 0.627 0.524 0.833
Ir 0.677 0.066 0.656
Ir 0.862 0.755 0.333
Ir 0.907 0.300 0.171
Ir 0.120 0.025 0.830
Ir 0.168 0.558 0.662
Ir 0.354 0.256 0.334
Ir 0.407 0.798 0.167
U has 4 to 9 neighbours at 2.64–3.74 Å (uncounted ones from 3.35); Sb has 5 to 8 neighbours at 2.64–3.74 Å (uncounted ones from 3.24); Ir has 5 to 7 neighbours at 2.64–3.01 Å (uncounted ones from 2.80).
Volume 23.64 Å³/atom. Energy +74.2 meV/atom.

S118, with 12 atoms in the cell that was calculated:
P-1; a 6.595, b 6.729, c 7.006, α 72.5, β 74.7, γ 78.5
U 2i 0.016 0.775 0.431
Sb 2i 0.752 0.986 0.057
Sb 2i 0.790 0.512 0.919
Sb 2i 0.485 0.737 0.538
Ir 2i 0.694 0.923 0.715
Ir 2i 0.204 0.453 0.706
U has 8 neighbours at 2.76–3.56 Å (uncounted ones from 3.40); Sb has 6 neighbours at 2.68–3.43 Å (uncounted ones from 3.35); Ir has 6 neighbours at 2.68–2.85 Å (uncounted ones from 2.92).
Volume 23.63 Å³/atom. Energy +74.2 meV/atom.

S119, with 48 atoms in the cell that was calculated:
P1; a 9.282, b 11.776, c 11.781, α 76.6, β 67.3, γ 66.9
U 0.991 0.880 0.116
U 0.980 0.628 0.360
U 0.327 0.888 0.412
U 0.659 0.841 0.837
U 0.973 0.131 0.897
U 0.304 0.415 0.929
U 0.671 0.339 0.330
U 0.112 0.206 0.053
Sb 0.407 0.121 0.793
Sb 0.421 0.174 0.489
Sb 0.335 0.944 0.143
Sb 0.329 0.883 0.715
Sb 0.083 0.752 0.577
Sb 0.082 0.199 0.378
Sb 0.920 0.033 0.365
Sb 0.918 0.005 0.679
Sb 0.676 0.297 0.621
Sb 0.670 0.865 0.552
Sb 0.589 0.627 0.459
Sb 0.584 0.065 0.258
Sb 0.013 0.434 0.584
Sb 0.401 0.628 0.304
Sb 0.406 0.685 0.003
Sb 0.334 0.454 0.635
Sb 0.324 0.389 0.210
Sb 0.083 0.706 0.886
Sb 0.910 0.549 0.874
Sb 0.936 0.478 0.168
Sb 0.683 0.791 0.122
Sb 0.661 0.372 0.051
Sb 0.580 0.131 0.955
Sb 0.581 0.581 0.764
Ir 0.843 0.923 0.927
Ir 0.835 0.665 0.668
Ir 0.692 0.822 0.334
Ir 0.332 0.420 0.422
Ir 0.955 0.231 0.699
Ir 0.204 0.057 0.557
Ir 0.332 0.669 0.672
Ir 0.668 0.083 0.585
Ir 0.847 0.419 0.419
Ir 0.831 0.157 0.156
Ir 0.630 0.345 0.848
Ir 0.283 0.938 0.940
Ir 0.141 0.329 0.827
Ir 0.148 0.607 0.106
Ir 0.324 0.175 0.162
Ir 0.665 0.582 0.092
U has 5 to 9 neighbours at 2.41–3.63 Å (uncounted ones from 3.35); Sb has 4 to 8 neighbours at 2.61–3.90 Å (uncounted ones from 3.32); Ir has 4 to 8 neighbours at 2.41–3.75 Å (uncounted ones from 2.80).
Volume 22.67 Å³/atom. Energy +74.2 meV/atom.

S120, with 12 atoms in the cell that was calculated:
Pm; a 5.005, b 4.234, c 13.320, α 90.0, β 94.8, γ 90.0
U 1a 0.363 0.000 0.215
U 1b 0.037 0.500 0.526
Sb 1a 0.543 0.000 0.476
Sb 1b 0.892 0.500 0.279
Sb 1b 0.610 0.500 0.036
Sb 1a 0.067 0.000 0.968
Sb 1b 0.321 0.500 0.777
Sb 1a 0.800 0.000 0.729
Ir 1a 0.848 0.000 0.151
Ir 1b 0.403 0.500 0.358
Ir 1a 0.275 0.000 0.642
Ir 1b 0.842 0.500 0.861
U has 6 neighbours at 2.64–3.33 Å (uncounted ones from 3.41); Sb has 4 to 9 neighbours at 2.68–3.70 Å (uncounted ones from 3.30, among them Sb); Ir has 5 or 7 neighbours at 2.64–3.01 Å (uncounted ones from 2.82).
Volume 23.44 Å³/atom. Energy +74.3 meV/atom.

S121, with 12 atoms in the cell that was calculated:
P1; a 4.336, b 7.215, c 10.134, α 69.4, β 90.0, γ 90.0
U 0.495 0.899 0.406
U 0.495 0.898 0.905
Sb 0.994 0.251 0.666
Sb 0.494 0.424 0.419
Sb 0.994 0.807 0.184
Sb 0.994 0.264 0.963
Sb 0.494 0.429 0.129
Sb 0.994 0.780 0.681
Ir 0.494 0.040 0.620
Ir 0.994 0.629 0.469
Ir 0.494 0.053 0.116
Ir 0.994 0.639 0.977
U has 4 or 5 neighbours at 2.70–3.35 Å (uncounted ones from 3.36); Sb has 8 or 9 neighbours at 2.72–3.87 Å (uncounted ones from 3.27); Ir has 6 or 7 neighbours at 2.70–2.84 Å (uncounted ones from 2.80).
Volume 24.72 Å³/atom. Energy +74.7 meV/atom.

S122, with 24 atoms in the cell that was calculated:
P1; a 6.186, b 6.892, c 13.744, α 90.0, β 89.9, γ 90.0
U 0.749 0.131 0.250
U 0.750 0.631 0.250
U 0.250 0.869 0.750
U 0.250 0.369 0.750
Sb 0.211 0.901 0.518
Sb 0.211 0.401 0.982
Sb 0.289 0.401 0.518
Sb 0.290 0.901 0.982
Sb 0.711 0.599 0.482
Sb 0.711 0.100 0.018
Sb 0.789 0.099 0.482
Sb 0.789 0.600 0.018
Sb 0.250 0.126 0.250
Sb 0.250 0.627 0.250
Sb 0.750 0.873 0.750
Sb 0.750 0.373 0.750
Ir 0.517 0.876 0.363
Ir 0.518 0.377 0.137
Ir 0.983 0.376 0.363
Ir 0.983 0.877 0.137
Ir 0.017 0.624 0.637
Ir 0.018 0.124 0.863
Ir 0.482 0.123 0.637
Ir 0.483 0.624 0.863
U has 10 neighbours at 2.71–3.45 Å; Sb has 5 or 6 neighbours at 2.78–3.21 Å; Ir has 3 neighbours at 2.71–2.79 Å (uncounted ones from 2.80).
Volume 24.41 Å³/atom. Energy +74.7 meV/atom.

S123, with 48 atoms in the cell that was calculated:
P1; a 9.236, b 11.645, c 11.762, α 85.3, β 67.1, γ 67.3
U 0.371 0.621 0.625
U 0.593 0.370 0.392
U 0.259 0.424 0.112
U 0.496 0.832 0.164
U 0.876 0.109 0.114
U 0.129 0.867 0.865
U 0.743 0.921 0.584
U 0.977 0.335 0.672
Sb 0.970 0.320 0.198
Sb 0.912 0.671 0.000
Sb 0.966 0.616 0.701
Sb 0.284 0.380 0.800
Sb 0.201 0.710 0.111
Sb 0.666 0.250 0.920
Sb 0.582 0.496 0.820
Sb 0.530 0.543 0.131
Sb 0.961 0.360 0.949
Sb 0.526 0.796 0.880
Sb 0.816 0.589 0.251
Sb 0.307 0.123 0.038
Sb 0.412 0.169 0.510
Sb 0.478 0.114 0.200
Sb 0.782 0.884 0.296
Sb 0.726 0.946 0.864
Sb 0.719 0.206 0.609
Sb 0.152 0.750 0.426
Sb 0.085 0.007 0.318
Sb 0.043 0.044 0.627
Sb 0.455 0.862 0.452
Sb 0.117 0.344 0.391
Sb 0.337 0.067 0.747
Sb 0.778 0.633 0.544
Ir 0.485 0.648 0.350
Ir 0.222 0.929 0.072
Ir 0.245 0.412 0.588
Ir 0.247 0.596 0.900
Ir 0.567 0.306 0.167
Ir 0.995 0.666 0.327
Ir 0.747 0.580 0.914
Ir 0.302 0.488 0.355
Ir 0.004 0.145 0.843
Ir 0.696 0.438 0.565
Ir 0.473 0.822 0.672
Ir 0.774 0.919 0.073
Ir 0.749 0.097 0.402
Ir 0.022 0.823 0.671
Ir 0.509 0.160 0.824
Ir 0.256 0.085 0.412
U has 7 to 14 neighbours at 2.69–3.59 Å (uncounted ones from 3.37); Sb has 4 to 8 neighbours at 2.59–3.79 Å (uncounted ones from 3.14); Ir has 5 to 8 neighbours at 2.59–3.74 Å (uncounted ones from 2.82).
Volume 22.32 Å³/atom. Energy +74.7 meV/atom.

S124, with 54 atoms in the cell that was calculated:
P1; a 8.359, b 11.238, c 14.128, α 85.8, β 84.2, γ 81.8
U 0.048 0.024 0.154
U 0.466 0.234 0.480
U 0.253 0.121 0.812
U 0.381 0.690 0.152
U 0.805 0.903 0.483
U 0.587 0.787 0.812
U 0.718 0.359 0.154
U 0.130 0.563 0.475
U 0.243 0.372 0.866
Sb 0.262 0.129 0.316
Sb 0.250 0.872 0.439
Sb 0.701 0.100 0.293
Sb 0.620 0.280 0.788
Sb 0.900 0.470 0.808
Sb 0.476 0.986 0.632
Sb 0.817 0.913 0.994
Sb 0.467 0.981 0.127
Sb 0.264 0.886 0.964
Sb 0.597 0.800 0.312
Sb 0.577 0.542 0.436
Sb 0.032 0.767 0.290
Sb 0.104 0.799 0.637
Sb 0.929 0.994 0.787
Sb 0.792 0.641 0.622
Sb 0.151 0.581 0.009
Sb 0.796 0.652 0.124
Sb 0.598 0.544 0.967
Sb 0.927 0.462 0.314
Sb 0.901 0.201 0.452
Sb 0.365 0.432 0.290
Sb 0.431 0.468 0.636
Sb 0.274 0.643 0.804
Sb 0.111 0.314 0.622
Sb 0.494 0.237 0.004
Sb 0.130 0.316 0.129
Sb 0.931 0.216 0.971
Ir 0.501 0.998 0.431
Ir 0.332 0.667 0.341
Ir 0.263 0.887 0.771
Ir 0.777 0.872 0.671
Ir 0.730 0.110 0.103
Ir 0.563 0.780 0.005
Ir 0.828 0.668 0.426
Ir 0.664 0.332 0.345
Ir 0.587 0.540 0.776
Ir 0.112 0.554 0.668
Ir 0.057 0.787 0.098
Ir 0.904 0.451 0.008
Ir 0.158 0.327 0.424
Ir 0.000 0.999 0.345
Ir 0.949 0.231 0.784
Ir 0.416 0.225 0.667
Ir 0.392 0.443 0.098
Ir 0.236 0.118 0.008
U has 4 to 8 neighbours at 2.63–3.35 Å (uncounted ones from 3.35); Sb has 5 to 8 neighbours at 2.62–3.85 Å (uncounted ones from 3.16); Ir has 4 to 7 neighbours at 2.62–3.35 Å (uncounted ones from 2.80).
Volume 24.16 Å³/atom. Energy +74.9 meV/atom.

S125, with 12 atoms in the cell that was calculated:
P42/nmc (origin choice 1); a 4.621, b 4.621, c 13.298, α 90.0, β 90.0, γ 90.0
U 2a 0.500 0.500 0.500
Sb 2b 0.500 0.500 0.000
Sb 4c 0.000 0.000 0.250
Ir 4d 0.500 0.000 0.625
U has 10 neighbours at 2.84–3.33 Å; Sb has 8 or 9 neighbours at 2.84–3.33 Å (uncounted ones from 3.32); Ir has 2 neighbours at 2.84 Å (uncounted ones from 2.84, among them Sb).
Volume 23.66 Å³/atom. Energy +75.0 meV/atom.

S126, with 54 atoms in the cell that was calculated:
P1; a 5.046, b 12.881, c 19.573, α 90.0, β 91.1, γ 90.0
U 0.747 0.660 0.667
U 0.267 0.660 0.338
U 0.381 0.660 0.988
U 0.749 0.330 0.668
U 0.267 0.327 0.337
U 0.227 0.324 0.000
U 0.749 0.991 0.668
U 0.267 0.994 0.337
U 0.227 0.996 0.000
Sb 0.259 0.823 0.711
Sb 0.906 0.660 0.864
Sb 0.488 0.840 0.879
Sb 0.786 0.827 0.372
Sb 0.504 0.661 0.503
Sb 0.024 0.827 0.549
Sb 0.733 0.852 0.054
Sb 0.046 0.660 0.169
Sb 0.482 0.827 0.223
Sb 0.259 0.497 0.711
Sb 0.986 0.327 0.835
Sb 0.486 0.480 0.879
Sb 0.786 0.493 0.372
Sb 0.503 0.327 0.504
Sb 0.024 0.493 0.549
Sb 0.734 0.468 0.054
Sb 0.059 0.327 0.169
Sb 0.483 0.494 0.223
Sb 0.267 0.160 0.709
Sb 0.986 0.994 0.835
Sb 0.504 0.160 0.881
Sb 0.786 0.160 0.372
Sb 0.503 0.994 0.503
Sb 0.023 0.160 0.549
Sb 0.737 0.160 0.044
Sb 0.059 0.994 0.169
Sb 0.487 0.160 0.223
Ir 0.723 0.996 0.956
Ir 0.762 0.827 0.762
Ir 0.245 0.991 0.626
Ir 0.287 0.827 0.429
Ir 0.758 0.993 0.283
Ir 0.245 0.825 0.093
Ir 0.905 0.660 0.036
Ir 0.762 0.494 0.762
Ir 0.243 0.660 0.624
Ir 0.287 0.493 0.429
Ir 0.760 0.660 0.284
Ir 0.245 0.496 0.093
Ir 0.724 0.324 0.956
Ir 0.768 0.160 0.760
Ir 0.244 0.329 0.626
Ir 0.286 0.160 0.429
Ir 0.758 0.327 0.283
Ir 0.246 0.160 0.094
U has 4 to 8 neighbours at 2.60–3.32 Å (uncounted ones from 3.36); Sb has 5 to 9 neighbours at 2.62–3.92 Å (uncounted ones from 3.23); Ir has 5 or 7 neighbours at 2.60–3.04 Å (uncounted ones from 2.80, among them Ir).
Volume 23.55 Å³/atom. Energy +75.4 meV/atom.

S127, with 48 atoms in the cell that was calculated:
P1; a 7.255, b 9.260, c 15.949, α 88.7, β 89.0, γ 89.8
U 0.234 0.503 0.498
U 0.735 0.036 0.008
U 0.494 0.009 0.334
U 0.972 0.996 0.659
U 0.243 0.053 0.010
U 0.738 0.503 0.494
U 0.464 0.494 0.828
U 0.057 0.499 0.159
Sb 0.668 0.106 0.794
Sb 0.274 0.871 0.782
Sb 0.170 0.758 0.332
Sb 0.808 0.264 0.333
Sb 0.808 0.873 0.453
Sb 0.166 0.135 0.454
Sb 0.304 0.871 0.538
Sb 0.667 0.132 0.539
Sb 0.300 0.243 0.662
Sb 0.658 0.740 0.657
Sb 0.826 0.894 0.196
Sb 0.174 0.148 0.206
Sb 0.485 0.784 0.930
Sb 0.679 0.637 0.287
Sb 0.316 0.396 0.300
Sb 0.147 0.231 0.835
Sb 0.818 0.742 0.825
Sb 0.780 0.379 0.956
Sb 0.156 0.586 0.964
Sb 0.710 0.633 0.055
Sb 0.308 0.775 0.156
Sb 0.658 0.271 0.163
Sb 0.798 0.369 0.703
Sb 0.157 0.611 0.698
Ir 0.985 0.275 0.572
Ir 0.983 0.721 0.569
Ir 0.494 0.018 0.153
Ir 0.973 0.981 0.881
Ir 0.490 0.733 0.420
Ir 0.490 0.281 0.425
Ir 0.988 0.011 0.328
Ir 0.486 0.994 0.663
Ir 0.019 0.826 0.047
Ir 0.975 0.250 0.075
Ir 0.480 0.492 0.647
Ir 0.989 0.510 0.346
Ir 0.475 0.226 0.916
Ir 0.980 0.489 0.829
Ir 0.478 0.520 0.168
Ir 0.319 0.377 0.044
U has 8 to 11 neighbours at 2.70–3.69 Å (uncounted ones from 3.36); Sb has 5 to 7 neighbours at 2.58–3.84 Å (uncounted ones from 3.26); Ir has 4 to 8 neighbours at 2.58–3.74 Å (uncounted ones from 2.81).
Volume 22.31 Å³/atom. Energy +75.5 meV/atom.

S128, with 48 atoms in the cell that was calculated:
P1; a 9.092, b 9.134, c 14.490, α 107.9, β 108.0, γ 90.9
U 0.880 0.536 0.372
U 0.395 0.760 0.620
U 0.624 0.260 0.874
U 0.133 0.512 0.131
U 0.385 0.032 0.373
U 0.910 0.262 0.627
U 0.130 0.725 0.862
U 0.610 0.024 0.127
Sb 0.081 0.576 0.615
Sb 0.008 0.904 0.053
Sb 0.071 0.958 0.726
Sb 0.307 0.408 0.471
Sb 0.732 0.863 0.772
Sb 0.182 0.085 0.523
Sb 0.340 0.789 0.124
Sb 0.203 0.708 0.376
Sb 0.824 0.726 0.209
Sb 0.582 0.688 0.969
Sb 0.494 0.606 0.276
Sb 0.428 0.954 0.873
Sb 0.575 0.086 0.622
Sb 0.400 0.319 0.030
Sb 0.583 0.473 0.729
Sb 0.805 0.916 0.476
Sb 0.269 0.357 0.783
Sb 0.681 0.586 0.521
Sb 0.820 0.319 0.125
Sb 0.706 0.213 0.379
Sb 0.318 0.224 0.216
Sb 0.038 0.173 0.972
Sb 0.978 0.101 0.273
Sb 0.971 0.436 0.880
Ir 0.348 0.061 0.709
Ir 0.088 0.807 0.535
Ir 0.353 0.643 0.778
Ir 0.511 0.813 0.464
Ir 0.120 0.832 0.224
Ir 0.813 0.514 0.018
Ir 0.095 0.394 0.287
Ir 0.745 0.026 0.979
Ir 0.859 0.558 0.700
Ir 0.594 0.307 0.536
Ir 0.849 0.140 0.779
Ir 0.015 0.308 0.461
Ir 0.608 0.327 0.221
Ir 0.276 0.006 0.017
Ir 0.605 0.898 0.290
Ir 0.825 0.693 0.891
U has 7 to 9 neighbours at 2.68–3.35 Å (uncounted ones from 3.35); Sb has 4 to 9 neighbours at 2.59–3.78 Å (uncounted ones from 3.17); Ir has 4 to 8 neighbours at 2.59–3.02 Å (uncounted ones from 2.80).
Volume 22.52 Å³/atom. Energy +75.6 meV/atom.

S129, with 24 atoms in the cell that was calculated:
P1; a 6.596, b 6.605, c 12.876, α 95.9, β 90.2, γ 94.6
U 0.739 0.291 0.199
U 0.746 0.728 0.872
U 0.253 0.273 0.128
U 0.262 0.707 0.800
Sb 0.371 0.880 0.562
Sb 0.593 0.415 0.687
Sb 0.092 0.041 0.309
Sb 0.877 0.616 0.439
Sb 0.123 0.385 0.561
Sb 0.908 0.959 0.691
Sb 0.408 0.585 0.313
Sb 0.629 0.121 0.438
Sb 0.246 0.761 0.082
Sb 0.250 0.220 0.868
Sb 0.750 0.779 0.132
Sb 0.754 0.240 0.918
Ir 0.977 0.405 0.762
Ir 0.000 0.000 0.500
Ir 0.500 0.500 0.500
Ir 0.529 0.012 0.761
Ir 0.023 0.595 0.238
Ir 0.999 0.000 0.000
Ir 0.500 0.500 0.000
Ir 0.470 0.988 0.239
U has 5 or 10 neighbours at 2.63–3.54 Å (uncounted ones from 3.35); Sb has 5 or 7 neighbours at 2.57–3.64 Å (uncounted ones from 3.35); Ir has 4 or 6 neighbours at 2.57–2.96 Å (uncounted ones from 2.80).
Volume 23.17 Å³/atom. Energy +75.9 meV/atom.

S130, with 18 atoms in the cell that was calculated:
Cm; a 24.198, b 4.608, c 8.016, α 90.0, β 108.9, γ 90.0
U 2a 0.669 0.500 0.004
U 2a 0.504 0.500 0.500
U 2a 0.673 0.000 0.504
Sb 2a 0.839 0.500 0.503
Sb 2a 0.594 0.500 0.262
Sb 2a 0.919 0.000 0.747
Sb 2a 0.838 0.000 0.002
Sb 2a 0.752 0.000 0.247
Sb 2a 0.589 0.000 0.749
Sb 2a 0.502 0.000 0.000
Sb 2a 0.922 0.500 0.252
Sb 2a 0.754 0.500 0.754
Ir 2a 0.882 0.000 0.377
Ir 2a 0.715 0.000 0.878
Ir 2a 0.546 0.000 0.369
Ir 2a 0.878 0.500 0.876
Ir 2a 0.719 0.500 0.386
Ir 2a 0.545 0.500 0.871
U has 10 neighbours at 2.79–3.32 Å; Sb has 7 to 10 neighbours at 2.76–3.32 Å (uncounted ones from 3.27); Ir has 1 to 8 neighbours at 2.76–2.91 Å (uncounted ones from 2.81).
Volume 23.49 Å³/atom. Energy +76.0 meV/atom.

S131, with 24 atoms in the cell that was calculated:
P1; a 4.251, b 9.790, c 14.399, α 71.2, β 90.0, γ 89.9
U 0.500 0.231 0.007
U 0.501 0.726 0.750
U 0.500 0.227 0.508
U 0.503 0.727 0.260
Sb 0.500 0.518 0.125
Sb 0.000 0.706 0.939
Sb 0.000 0.441 0.835
Sb 0.500 0.990 0.872
Sb 0.999 0.183 0.707
Sb 0.000 0.936 0.587
Sb 0.501 0.479 0.625
Sb 0.999 0.681 0.454
Sb 0.000 0.433 0.336
Sb 0.500 0.976 0.379
Sb 0.999 0.171 0.212
Sb 0.000 0.932 0.086
Ir 0.000 0.408 0.059
Ir 0.500 0.518 0.928
Ir 0.999 0.148 0.906
Ir 0.500 0.014 0.677
Ir 0.000 0.646 0.651
Ir 0.499 0.511 0.429
Ir 0.000 0.144 0.408
Ir 0.500 0.015 0.177
U has 3 to 6 neighbours at 2.64–3.34 Å (uncounted ones from 3.38); Sb has 5 to 9 neighbours at 2.64–3.73 Å (uncounted ones from 3.29); Ir has 5 to 8 neighbours at 2.64–2.99 Å (uncounted ones from 2.82).
Volume 23.63 Å³/atom. Energy +76.1 meV/atom.

S132, with 24 atoms in the cell that was calculated:
P1; a 6.463, b 6.668, c 12.695, α 87.2, β 85.4, γ 90.0
U 0.424 0.626 0.801
U 0.036 0.270 0.206
U 0.256 0.968 0.119
U 0.856 0.677 0.058
Sb 0.140 0.333 0.963
Sb 0.177 0.857 0.563
Sb 0.687 0.618 0.556
Sb 0.415 0.108 0.687
Sb 0.527 0.369 0.176
Sb 0.915 0.345 0.683
Sb 0.066 0.665 0.305
Sb 0.914 0.846 0.813
Sb 0.638 0.107 0.936
Sb 0.579 0.871 0.312
Sb 0.807 0.129 0.433
Sb 0.317 0.368 0.420
Ir 0.302 0.487 0.633
Ir 0.402 0.633 0.025
Ir 0.701 0.494 0.352
Ir 0.192 0.013 0.358
Ir 0.274 0.950 0.887
Ir 0.761 0.020 0.129
Ir 0.757 0.477 0.874
Ir 0.795 0.976 0.629
U has 5 to 10 neighbours at 2.55–3.48 Å (uncounted ones from 3.35); Sb has 4 to 7 neighbours at 2.60–3.81 Å (uncounted ones from 3.28); Ir has 4 to 7 neighbours at 2.55–3.29 Å (uncounted ones from 2.81, among them Ir).
Volume 22.70 Å³/atom. Energy +76.3 meV/atom.

S133, with 48 atoms in the cell that was calculated:
P1; a 9.186, b 11.712, c 11.783, α 86.0, β 67.1, γ 67.9
U 0.139 0.860 0.870
U 0.881 0.113 0.136
U 0.753 0.918 0.585
U 0.946 0.322 0.704
U 0.648 0.377 0.362
U 0.386 0.634 0.625
U 0.338 0.382 0.043
U 0.495 0.842 0.167
Sb 0.258 0.425 0.570
Sb 0.884 0.361 0.982
Sb 0.522 0.563 0.139
Sb 0.336 0.076 0.749
Sb 0.167 0.750 0.429
Sb 0.782 0.634 0.545
Sb 0.736 0.988 0.870
Sb 0.533 0.813 0.880
Sb 0.941 0.638 0.713
Sb 0.902 0.680 0.007
Sb 0.572 0.499 0.825
Sb 0.787 0.882 0.298
Sb 0.704 0.211 0.619
Sb 0.465 0.864 0.451
Sb 0.045 0.049 0.627
Sb 0.846 0.570 0.240
Sb 0.270 0.137 0.049
Sb 0.225 0.449 0.334
Sb 0.032 0.296 0.382
Sb 0.478 0.125 0.195
Sb 0.423 0.160 0.499
Sb 0.091 0.990 0.325
Sb 0.234 0.386 0.823
Sb 0.203 0.703 0.112
Ir 0.725 0.429 0.571
Ir 0.756 0.094 0.401
Ir 0.504 0.644 0.356
Ir 0.482 0.827 0.671
Ir 0.013 0.838 0.673
Ir 0.999 0.669 0.333
Ir 0.734 0.593 0.920
Ir 0.763 0.924 0.081
Ir 0.232 0.922 0.077
Ir 0.236 0.604 0.896
Ir 0.013 0.101 0.876
Ir 0.969 0.323 0.177
Ir 0.552 0.328 0.170
Ir 0.487 0.183 0.838
Ir 0.259 0.081 0.407
Ir 0.699 0.262 0.897
U has 7 to 11 neighbours at 2.62–3.80 Å (uncounted ones from 3.35); Sb has 4 to 8 neighbours at 2.60–3.75 Å (uncounted ones from 3.14); Ir has 5 to 8 neighbours at 2.60–3.66 Å (uncounted ones from 2.87).
Volume 22.44 Å³/atom. Energy +76.5 meV/atom.

S134, with 48 atoms in the cell that was calculated:
P1; a 9.156, b 9.213, c 14.665, α 89.4, β 89.4, γ 60.6
U 0.005 0.003 0.377
U 0.993 0.026 0.133
U 0.682 0.632 0.293
U 0.339 0.315 0.991
U 0.981 0.022 0.866
U 0.003 0.993 0.623
U 0.660 0.667 0.747
U 0.341 0.332 0.498
Sb 0.163 0.704 0.007
Sb 0.582 0.327 0.157
Sb 0.593 0.096 0.340
Sb 0.670 0.913 0.090
Sb 0.912 0.420 0.089
Sb 0.918 0.682 0.416
Sb 0.074 0.333 0.344
Sb 0.075 0.585 0.174
Sb 0.340 0.591 0.346
Sb 0.323 0.093 0.161
Sb 0.443 0.675 0.113
Sb 0.406 0.932 0.411
Sb 0.591 0.324 0.653
Sb 0.586 0.081 0.836
Sb 0.668 0.414 0.909
Sb 0.670 0.921 0.587
Sb 0.903 0.412 0.585
Sb 0.910 0.668 0.899
Sb 0.081 0.326 0.836
Sb 0.076 0.585 0.656
Sb 0.338 0.577 0.825
Sb 0.324 0.084 0.657
Sb 0.413 0.671 0.588
Sb 0.401 0.916 0.909
Ir 0.142 0.154 0.000
Ir 0.286 0.866 0.257
Ir 0.727 0.141 0.495
Ir 0.850 0.290 0.244
Ir 0.818 0.831 0.253
Ir 0.664 0.669 0.995
Ir 0.330 0.339 0.255
Ir 0.654 0.423 0.402
Ir 0.155 0.695 0.502
Ir 0.146 0.156 0.501
Ir 0.293 0.852 0.747
Ir 0.699 0.149 0.998
Ir 0.841 0.306 0.749
Ir 0.847 0.851 0.745
Ir 0.661 0.674 0.497
Ir 0.332 0.330 0.744
U has 7 to 10 neighbours at 2.60–3.92 Å (uncounted ones from 3.36); Sb has 5 to 7 neighbours at 2.57–3.80 Å (uncounted ones from 3.38); Ir has 5 to 8 neighbours at 2.57–3.63 Å (uncounted ones from 3.39).
Volume 22.44 Å³/atom. Energy +76.8 meV/atom.

S135, with 6 atoms in the cell that was calculated:
R3m; a 4.605, b 4.605, c 23.085, α 90.0, β 90.0, γ 120.0
U 3a 0.333 0.667 0.168
Sb 3a 0.000 0.000 0.000
Sb 3a 0.000 0.000 0.247
Sb 3a 0.667 0.333 0.086
Ir 3a 0.000 0.000 0.122
Ir 3a 0.333 0.667 0.288
U has 10 neighbours at 2.78–3.27 Å; Sb has 7 or 10 neighbours at 2.79–3.33 Å (uncounted ones from 3.31); Ir has 1 or 7 neighbours at 2.78–2.86 Å (uncounted ones from 2.83).
Volume 23.55 Å³/atom. Energy +77.1 meV/atom.

S136, with 48 atoms in the cell that was calculated:
P1; a 6.987, b 10.868, c 16.256, α 75.5, β 78.4, γ 72.7
U 0.014 0.156 0.553
U 0.059 0.033 0.164
U 0.007 0.917 0.811
U 0.026 0.772 0.434
U 0.007 0.654 0.051
U 0.028 0.536 0.673
U 0.007 0.404 0.301
U 0.029 0.259 0.930
Sb 0.103 0.200 0.742
Sb 0.510 0.152 0.550
Sb 0.637 0.192 0.721
Sb 0.126 0.076 0.359
Sb 0.525 0.025 0.187
Sb 0.650 0.071 0.354
Sb 0.147 0.449 0.484
Sb 0.511 0.903 0.806
Sb 0.659 0.436 0.479
Sb 0.143 0.827 0.614
Sb 0.520 0.787 0.418
Sb 0.658 0.838 0.617
Sb 0.129 0.701 0.234
Sb 0.515 0.648 0.050
Sb 0.656 0.694 0.231
Sb 0.130 0.575 0.861
Sb 0.517 0.520 0.686
Sb 0.656 0.570 0.856
Sb 0.155 0.944 0.984
Sb 0.512 0.399 0.300
Sb 0.662 0.929 0.983
Sb 0.149 0.322 0.105
Sb 0.590 0.274 0.894
Sb 0.661 0.328 0.110
Ir 0.880 0.367 0.624
Ir 0.287 0.989 0.666
Ir 0.883 0.236 0.244
Ir 0.292 0.858 0.285
Ir 0.322 0.609 0.538
Ir 0.289 0.235 0.410
Ir 0.883 0.988 0.501
Ir 0.745 0.634 0.546
Ir 0.878 0.867 0.125
Ir 0.286 0.485 0.162
Ir 0.882 0.746 0.750
Ir 0.286 0.353 0.791
Ir 0.884 0.615 0.373
Ir 0.295 0.728 0.913
Ir 0.880 0.484 0.996
Ir 0.768 0.124 0.031
U has 5 to 7 neighbours at 2.64–3.35 Å (uncounted ones from 3.36); Sb has 4 to 9 neighbours at 2.61–3.78 Å (uncounted ones from 3.22); Ir has 5 to 7 neighbours at 2.61–3.05 Å (uncounted ones from 2.81).
Volume 23.54 Å³/atom. Energy +77.3 meV/atom.

S137, with 18 atoms in the cell that was calculated:
P1; a 6.730, b 6.827, c 10.021, α 98.8, β 100.4, γ 105.3
U 0.055 0.808 0.780
U 0.930 0.008 0.465
U 0.602 0.992 0.804
Sb 0.404 0.890 0.455
Sb 0.246 0.465 0.148
Sb 0.256 0.940 0.120
Sb 0.392 0.360 0.436
Sb 0.918 0.502 0.465
Sb 0.072 0.325 0.790
Sb 0.739 0.873 0.128
Sb 0.597 0.490 0.793
Sb 0.746 0.358 0.111
Ir 0.634 0.144 0.314
Ir 0.023 0.720 0.271
Ir 0.298 0.109 0.662
Ir 0.680 0.725 0.591
Ir 0.973 0.103 0.984
Ir 0.369 0.691 0.929
U has 6 or 11 neighbours at 2.65–3.67 Å (uncounted ones from 3.39); Sb has 5 to 7 neighbours at 2.68–3.51 Å (uncounted ones from 3.27); Ir has 5 to 7 neighbours at 2.65–2.87 Å (uncounted ones from 2.81).
Volume 23.73 Å³/atom. Energy +77.3 meV/atom.

S138, with 18 atoms in the cell that was calculated:
P1; a 4.325, b 6.740, c 14.712, α 92.9, β 90.0, γ 90.0
U 0.999 0.019 0.151
U 0.999 0.286 0.489
U 0.000 0.326 0.835
Sb 0.500 0.098 0.984
Sb 0.000 0.534 0.181
Sb 0.501 0.596 0.016
Sb 0.499 0.038 0.334
Sb 0.000 0.769 0.498
Sb 0.500 0.523 0.349
Sb 0.500 0.279 0.661
Sb 0.000 0.804 0.826
Sb 0.500 0.782 0.662
Ir 0.001 0.330 0.020
Ir 0.500 0.769 0.197
Ir 0.000 0.264 0.306
Ir 0.500 0.026 0.515
Ir 0.000 0.519 0.661
Ir 0.500 0.059 0.804
U has 5 or 7 neighbours at 2.70–3.34 Å (uncounted ones from 3.36); Sb has 5 to 9 neighbours at 2.64–4.03 Å (uncounted ones from 3.24); Ir has 5 to 7 neighbours at 2.64–2.93 Å (uncounted ones from 2.81).
Volume 23.80 Å³/atom. Energy +77.8 meV/atom.

S139, with 48 atoms in the cell that was calculated:
P1; a 9.123, b 9.190, c 14.619, α 89.6, β 90.0, γ 60.8
U 0.010 0.993 0.376
U 0.005 0.986 0.126
U 0.341 0.326 0.257
U 0.063 0.007 0.951
U 0.006 0.002 0.614
U 0.344 0.318 0.761
U 0.677 0.656 0.498
U 0.282 0.667 0.939
Sb 0.681 0.658 0.975
Sb 0.670 0.910 0.158
Sb 0.925 0.669 0.342
Sb 0.600 0.075 0.412
Sb 0.090 0.580 0.100
Sb 0.591 0.329 0.096
Sb 0.335 0.584 0.411
Sb 0.679 0.401 0.342
Sb 0.419 0.678 0.157
Sb 0.418 0.912 0.343
Sb 0.916 0.408 0.166
Sb 0.312 0.084 0.089
Sb 0.088 0.324 0.411
Sb 0.676 0.907 0.661
Sb 0.925 0.693 0.839
Sb 0.600 0.079 0.917
Sb 0.092 0.571 0.589
Sb 0.593 0.322 0.591
Sb 0.650 0.406 0.851
Sb 0.431 0.661 0.660
Sb 0.409 0.915 0.848
Sb 0.914 0.407 0.667
Sb 0.331 0.080 0.594
Sb 0.084 0.340 0.910
Ir 0.846 0.319 0.006
Ir 0.158 0.150 0.255
Ir 0.857 0.837 0.503
Ir 0.707 0.140 0.250
Ir 0.157 0.703 0.253
Ir 0.340 0.351 0.995
Ir 0.673 0.662 0.257
Ir 0.006 0.953 0.791
Ir 0.313 0.842 0.503
Ir 0.855 0.297 0.503
Ir 0.160 0.155 0.754
Ir 0.858 0.834 0.007
Ir 0.681 0.155 0.748
Ir 0.198 0.636 0.747
Ir 0.341 0.324 0.499
Ir 0.671 0.662 0.763
U has 6 to 14 neighbours at 2.51–3.92 Å (uncounted ones from 3.36); Sb has 5 to 7 neighbours at 2.59–3.82 Å (uncounted ones from 3.37); Ir has 4 to 7 neighbours at 2.51–3.54 Å (uncounted ones from 2.87).
Volume 22.29 Å³/atom. Energy +77.8 meV/atom.

S140, with 36 atoms in the cell that was calculated:
P1; a 6.504, b 9.123, c 14.260, α 72.6, β 89.7, γ 89.1
U 0.354 0.842 0.336
U 0.646 0.997 0.997
U 0.359 0.160 0.663
U 0.643 0.338 0.330
U 0.365 0.502 0.999
U 0.630 0.654 0.670
Sb 0.501 0.672 0.168
Sb 0.499 0.167 0.165
Sb 0.900 0.900 0.195
Sb 0.108 0.544 0.334
Sb 0.901 0.773 0.477
Sb 0.090 0.142 0.321
Sb 0.548 0.998 0.508
Sb 0.516 0.501 0.499
Sb 0.905 0.242 0.524
Sb 0.034 0.852 0.693
Sb 0.912 0.090 0.795
Sb 0.106 0.464 0.664
Sb 0.497 0.330 0.831
Sb 0.506 0.834 0.828
Sb 0.891 0.552 0.867
Sb 0.107 0.206 0.000
Sb 0.898 0.437 0.131
Sb 0.107 0.799 0.997
Ir 0.714 0.666 0.333
Ir 0.699 0.005 0.331
Ir 0.308 0.716 0.551
Ir 0.294 0.944 0.116
Ir 0.143 0.004 0.514
Ir 0.713 0.331 0.666
Ir 0.298 0.058 0.884
Ir 0.310 0.292 0.446
Ir 0.706 0.313 0.999
Ir 0.706 0.677 0.999
Ir 0.298 0.399 0.214
Ir 0.287 0.607 0.787
U has 6 to 10 neighbours at 2.65–3.35 Å (uncounted ones from 3.35); Sb has 5 to 8 neighbours at 2.62–3.60 Å (uncounted ones from 3.18); Ir has 5 to 9 neighbours at 2.62–3.55 Å (uncounted ones from 2.81).
Volume 22.43 Å³/atom. Energy +77.9 meV/atom.

S141, with 48 atoms in the cell that was calculated:
P1; a 7.337, b 9.236, c 16.018, α 90.3, β 90.1, γ 90.2
U 0.262 0.499 0.500
U 0.473 0.990 0.332
U 0.987 0.514 0.160
U 0.986 0.881 0.055
U 0.739 0.028 0.989
U 0.257 0.013 0.994
U 0.487 0.505 0.835
U 0.999 0.997 0.671
Sb 0.315 0.368 0.043
Sb 0.681 0.238 0.164
Sb 0.816 0.864 0.460
Sb 0.173 0.108 0.200
Sb 0.174 0.735 0.334
Sb 0.801 0.854 0.221
Sb 0.669 0.594 0.304
Sb 0.317 0.741 0.163
Sb 0.674 0.638 0.047
Sb 0.316 0.364 0.289
Sb 0.176 0.123 0.461
Sb 0.821 0.239 0.335
Sb 0.322 0.870 0.544
Sb 0.679 0.746 0.662
Sb 0.818 0.379 0.960
Sb 0.177 0.627 0.709
Sb 0.176 0.248 0.836
Sb 0.823 0.384 0.704
Sb 0.684 0.129 0.793
Sb 0.323 0.249 0.666
Sb 0.682 0.131 0.542
Sb 0.323 0.880 0.795
Sb 0.174 0.633 0.962
Sb 0.820 0.753 0.837
Ir 0.939 0.496 0.498
Ir 0.003 0.485 0.330
Ir 0.496 0.237 0.413
Ir 0.996 0.233 0.077
Ir 0.492 0.743 0.418
Ir 0.501 0.989 0.157
Ir 0.005 0.989 0.335
Ir 0.501 0.491 0.167
Ir 0.005 0.250 0.585
Ir 0.999 0.999 0.850
Ir 0.500 0.756 0.920
Ir 0.004 0.747 0.583
Ir 0.498 0.229 0.924
Ir 0.496 0.501 0.671
Ir 0.001 0.500 0.834
Ir 0.504 0.000 0.668
U has 6 to 10 neighbours at 2.37–3.80 Å (uncounted ones from 3.36); Sb has 5 to 7 neighbours at 2.62–3.83 Å (uncounted ones from 3.35); Ir has 4 to 8 neighbours at 2.37–3.78 Å (uncounted ones from 3.46).
Volume 22.61 Å³/atom. Energy +77.9 meV/atom.

S142, with 24 atoms in the cell that was calculated:
P1; a 6.507, b 6.520, c 13.390, α 91.1, β 91.1, γ 90.6
U 0.490 0.493 0.238
U 0.044 0.486 0.994
U 0.013 0.000 0.740
U 0.498 0.996 0.499
Sb 0.528 0.374 0.004
Sb 0.987 0.962 0.243
Sb 0.999 0.497 0.494
Sb 0.001 0.462 0.238
Sb 0.500 0.494 0.486
Sb 0.490 0.990 0.261
Sb 0.998 0.998 0.498
Sb 0.507 0.507 0.746
Sb 0.406 0.836 0.039
Sb 0.509 0.004 0.745
Sb 0.955 0.987 0.983
Sb 0.003 0.499 0.742
Ir 0.746 0.243 0.369
Ir 0.241 0.191 0.123
Ir 0.243 0.739 0.373
Ir 0.769 0.695 0.113
Ir 0.239 0.749 0.858
Ir 0.749 0.746 0.620
Ir 0.775 0.260 0.857
Ir 0.257 0.255 0.620
U has 9 or 10 neighbours at 2.72–3.34 Å (uncounted ones from 3.38); Sb has 7 or 8 neighbours at 2.67–3.55 Å (uncounted ones from 3.23); Ir has 2 to 7 neighbours at 2.67–2.93 Å (uncounted ones from 2.80).
Volume 23.66 Å³/atom. Energy +78.4 meV/atom.

S143, with 12 atoms in the cell that was calculated:
P1; a 6.464, b 6.485, c 6.537, α 88.0, β 90.0, γ 90.0
U 0.859 0.767 0.403
U 0.359 0.232 0.597
Sb 0.210 0.570 0.895
Sb 0.710 0.431 0.105
Sb 0.170 0.078 0.108
Sb 0.670 0.922 0.892
Sb 0.861 0.257 0.547
Sb 0.361 0.743 0.453
Ir 0.615 0.534 0.722
Ir 0.116 0.466 0.278
Ir 0.572 0.073 0.282
Ir 0.072 0.928 0.718
U has 8 neighbours at 2.71–3.34 Å (uncounted ones from 3.40); Sb has 4 to 8 neighbours at 2.64–3.66 Å (uncounted ones from 3.22); Ir has 4 or 5 neighbours at 2.64–2.98 Å (uncounted ones from 2.81).
Volume 22.82 Å³/atom. Energy +78.9 meV/atom.

S144, with 24 atoms in the cell that was calculated:
P1; a 4.268, b 8.276, c 16.060, α 95.6, β 90.0, γ 90.0
U 0.500 0.374 0.295
U 0.500 0.635 0.214
U 0.499 0.336 0.786
U 0.500 0.027 0.748
Sb 0.500 0.179 0.467
Sb 0.000 0.529 0.430
Sb 0.000 0.875 0.327
Sb 0.499 0.811 0.032
Sb 0.000 0.124 0.181
Sb 0.999 0.470 0.089
Sb 0.500 0.130 0.971
Sb 0.000 0.480 0.917
Sb 0.000 0.809 0.817
Sb 0.500 0.866 0.537
Sb 0.000 0.190 0.644
Sb 0.000 0.561 0.610
Ir 0.499 0.303 0.128
Ir 0.001 0.205 0.357
Ir 0.500 0.694 0.381
Ir 0.000 0.798 0.150
Ir 0.500 0.371 0.620
Ir 0.001 0.155 0.863
Ir 0.500 0.641 0.869
Ir 0.001 0.873 0.646
U has 8 or 9 neighbours at 2.57–3.34 Å (uncounted ones from 3.38); Sb has 4 to 7 neighbours at 2.59–3.60 Å (uncounted ones from 3.17); Ir has 4 to 8 neighbours at 2.59–2.95 Å (uncounted ones from 2.80).
Volume 23.52 Å³/atom. Energy +79.3 meV/atom.

S145, with 48 atoms in the cell that was calculated:
P1; a 9.272, b 11.661, c 11.772, α 76.9, β 67.1, γ 67.0
U 0.003 0.122 0.878
U 0.008 0.875 0.122
U 0.375 0.365 0.920
U 0.676 0.337 0.326
U 0.972 0.644 0.369
U 0.975 0.378 0.638
U 0.327 0.920 0.419
U 0.666 0.842 0.836
Sb 0.288 0.430 0.432
Sb 0.914 0.048 0.367
Sb 0.667 0.866 0.550
Sb 0.076 0.257 0.075
Sb 0.581 0.575 0.757
Sb 0.327 0.451 0.656
Sb 0.412 0.119 0.805
Sb 0.675 0.299 0.613
Sb 0.909 0.003 0.682
Sb 0.425 0.157 0.492
Sb 0.086 0.705 0.886
Sb 0.332 0.391 0.184
Sb 0.915 0.550 0.862
Sb 0.679 0.364 0.040
Sb 0.077 0.755 0.574
Sb 0.592 0.074 0.236
Sb 0.329 0.954 0.129
Sb 0.583 0.634 0.455
Sb 0.422 0.634 0.288
Sb 0.675 0.805 0.113
Sb 0.916 0.502 0.173
Sb 0.412 0.677 0.994
Sb 0.085 0.210 0.381
Sb 0.322 0.889 0.705
Ir 0.848 0.430 0.423
Ir 0.143 0.611 0.103
Ir 0.846 0.648 0.648
Ir 0.141 0.323 0.830
Ir 0.713 0.323 0.816
Ir 0.329 0.673 0.666
Ir 0.665 0.083 0.585
Ir 0.578 0.129 0.940
Ir 0.860 0.934 0.928
Ir 0.302 0.925 0.924
Ir 0.150 0.102 0.596
Ir 0.846 0.153 0.153
Ir 0.149 0.828 0.325
Ir 0.685 0.830 0.328
Ir 0.328 0.172 0.160
Ir 0.669 0.586 0.079
U has 7 to 10 neighbours at 2.68–3.90 Å (uncounted ones from 3.39); Sb has 5 to 7 neighbours at 2.61–3.81 Å (uncounted ones from 3.35); Ir has 4 to 8 neighbours at 2.61–3.73 Å (uncounted ones from 2.85).
Volume 22.39 Å³/atom. Energy +79.4 meV/atom.

S146, with 24 atoms in the cell that was calculated:
P1; a 6.484, b 9.148, c 9.159, α 90.2, β 90.7, γ 90.8
U 0.489 0.274 0.746
U 0.996 0.994 0.968
U 0.464 0.731 0.228
U 0.012 0.502 0.454
Sb 0.153 0.337 0.108
Sb 0.693 0.398 0.210
Sb 0.974 0.717 0.190
Sb 0.502 0.033 0.020
Sb 0.815 0.532 0.827
Sb 0.290 0.725 0.879
Sb 0.174 0.852 0.501
Sb 0.669 0.902 0.699
Sb 0.990 0.225 0.698
Sb 0.505 0.540 0.519
Sb 0.812 0.030 0.330
Sb 0.312 0.213 0.402
Ir 0.786 0.253 0.966
Ir 0.455 0.478 0.987
Ir 0.701 0.767 0.972
Ir 0.194 0.494 0.717
Ir 0.762 0.761 0.454
Ir 0.279 0.014 0.741
Ir 0.715 0.272 0.479
Ir 0.218 0.986 0.230
U has 7 to 10 neighbours at 2.67–3.34 Å (uncounted ones from 3.35); Sb has 4 to 8 neighbours at 2.59–3.67 Å (uncounted ones from 3.09); Ir has 5 or 6 neighbours at 2.59–3.20 Å (uncounted ones from 2.80, among them Ir).
Volume 22.64 Å³/atom. Energy +79.9 meV/atom.
